# Phonons of S2 in DFT: RbXeF3

Calculated with VASP (r²SCAN+rVV10) and phonopy.

## The displacements

| Run | Atom | Displacement (Å) | Energy above the undisplaced cell (meV) | Restoring force over displacement (eV/Å²) | Electronic steps |
| --- | --- | --- | --- | --- | --- |
| 1 | F 1 | −0.0150 −0.0132 0.0000 | 5.79 | 7.642 | 14 |
| 2 | F 1 | 0.0000 0.0000 −0.0200 | 0.43 | 2.081 | 15 |
| 3 | F 5 | −0.0150 −0.0132 0.0000 | 5.65 | 7.370 | 14 |
| 4 | F 5 | 0.0000 0.0000 −0.0200 | 0.50 | 2.754 | 15 |
| 5 | F 9 | −0.0150 −0.0132 0.0000 | 4.68 | 2.373 | 14 |
| 6 | F 9 | 0.0000 0.0000 −0.0200 | 0.41 | 1.940 | 14 |
| 7 | Rb 49 | −0.0084 −0.0074 −0.0165 | 4.69 | 2.357 | 14 |
| 8 | Rb 53 | −0.0084 −0.0074 −0.0165 | 4.79 | 2.862 | 15 |
| 9 | Xe 65 | −0.0084 −0.0074 −0.0165 | 6.05 | 8.959 | 15 |
| 10 | Xe 69 | −0.0084 −0.0074 −0.0165 | 5.85 | 7.537 | 15 |
| 11 | F 1 | 0.0150 0.0132 0.0000 | 5.74 | 7.931 | 14 |
| 12 | F 1 | 0.0000 0.0000 0.0200 | 0.41 | 2.058 | 15 |
| 13 | F 5 | 0.0150 0.0132 0.0000 | 5.68 | 7.105 | 15 |
| 14 | F 5 | 0.0000 0.0000 0.0200 | 0.59 | 2.656 | 15 |
| 15 | F 9 | 0.0150 0.0132 0.0000 | 4.67 | 2.415 | 15 |
| 16 | F 9 | 0.0000 0.0000 0.0200 | 0.38 | 1.989 | 15 |
| 17 | Rb 49 | 0.0084 0.0074 0.0165 | 4.69 | 2.457 | 14 |
| 18 | Rb 53 | 0.0084 0.0074 0.0165 | 4.78 | 2.850 | 14 |
| 19 | Xe 65 | 0.0084 0.0074 0.0165 | 5.96 | 8.948 | 14 |
| 20 | Xe 69 | 0.0084 0.0074 0.0165 | 5.61 | 7.620 | 14 |

## The run that the report quotes

```
DAV:   9    -0.884507482192E+03    0.37671E-04   -0.11912E-03  5584   0.922E-02    0.974E-01
DAV:  10    -0.884507380117E+03    0.10208E-03   -0.21262E-04  5032   0.610E-02    0.632E-01
DAV:  11    -0.884507358030E+03    0.22087E-04   -0.14183E-04  4592   0.365E-02    0.502E-02
DAV:  12    -0.884507353083E+03    0.49473E-05   -0.50415E-05  4624   0.194E-02    0.309E-01
DAV:  13    -0.884507338428E+03    0.14655E-04   -0.12167E-05  2920   0.138E-02    0.124E-01
DAV:  14    -0.884507335719E+03    0.27081E-05   -0.16146E-05  3264   0.108E-02    0.553E-02
DAV:  15    -0.884507335273E+03    0.44616E-06   -0.20247E-06  2016   0.715E-03
   1 F= -.88450734E+03 E0= -.88450734E+03  d E =-.933335E-18
```

```
  FREE ENERGIE OF THE ION-ELECTRON SYSTEM (eV)
  ---------------------------------------------------
  free  energy   TOTEN  =      -884.50733527 eV

  energy  without entropy=     -884.50733527  energy(sigma->0) =     -884.50733527
 POSITION                                       TOTAL-FORCE (eV/Angst)
 -----------------------------------------------------------------------------------
     -7.80889     -2.01615     -8.75360        -0.017991     -0.099075     -0.036019
     -3.90445     -2.01615     -8.75360        -0.000152      0.003174      0.000340
     -7.80889      4.86307     -8.75360         0.000028      0.009677      0.000064
    -11.71334     -2.01615     -8.75360         0.002161      0.004105      0.000310
     -5.85667     -1.41659    -10.92809        -0.000762     -0.002710     -0.001262
     -1.95222     -1.41659    -10.92809        -0.001659     -0.005299     -0.002302
    -13.66556     -1.41659    -10.92809         0.001813     -0.002954     -0.002149
     -9.76112     -1.41659    -10.92809        -0.000224     -0.000355     -0.001110
     -7.80889     -1.72743     -1.60510        -0.000113      0.000835      0.001618
     -3.90445     -1.72743     -1.60510        -0.000135     -0.001507      0.000732
     -7.80889      5.15179     -1.60510        -0.000044      0.001499      0.000975
    -11.71334     -1.72743     -1.60510         0.000138     -0.001407      0.000661
     -7.80889     -2.02302     -4.40958        -0.000159      0.002085      0.002144
     -3.90445     -2.02302     -4.40958        -0.000059      0.004467      0.001991
     -7.80889      4.85619     -4.40958        -0.000005      0.005354      0.002327
    -11.71334     -2.02302     -4.40958         0.000531      0.004587      0.001825
     -7.80889     -4.85619     -4.40958        -0.000009     -0.003069      0.001650
    -11.71334      2.02302     -4.40958        -0.000412     -0.004850      0.001980
     -7.80889      2.02302     -4.40958        -0.000156     -0.005147      0.003242
     -3.90445      2.02302     -4.40958         0.000882     -0.004722      0.002137
     -7.80889     -5.15179     -1.60510        -0.000052     -0.001110      0.001081
    -11.71334      1.72743     -1.60510        -0.000134      0.001405      0.000673
     -7.80889      1.72743     -1.60510        -0.000102     -0.001207      0.001564
     -3.90445      1.72743     -1.60510         0.000136      0.001527      0.000750
     -7.80889     -4.86307     -8.75360         0.000023      0.000192      0.000048
    -11.71334      2.01615     -8.75360        -0.000122     -0.005525      0.000341
     -7.80889      2.01615     -8.75360        -0.018684     -0.104100     -0.035656
     -3.90445      2.01615     -8.75360         0.002108     -0.004594      0.000371
    -13.66556      1.41659    -10.92809         0.000768      0.007158     -0.001387
     -9.76112      1.41659    -10.92809        -0.002896      0.001638     -0.003584
     -5.85667      1.41659    -10.92809         0.001970      0.004061     -0.003812
     -1.95222      1.41659    -10.92809        -0.000613      0.009522     -0.001537
     -5.85667     -1.42346     -6.58406        -0.000656     -0.006819     -0.003572
     -1.95222     -1.42346     -6.58406        -0.001874     -0.001118     -0.000938
    -13.66556     -1.42346     -6.58406         0.001858      0.001447     -0.001025
     -9.76112     -1.42346     -6.58406        -0.000442     -0.004556     -0.003646
     -5.85667     -1.71218    -13.73256        -0.000003     -0.000177      0.001812
     -1.95222     -1.71218    -13.73256        -0.000797      0.000199      0.000334
    -13.66556     -1.71218    -13.73256         0.001026      0.000432      0.000113
     -9.76112     -1.71218    -13.73256        -0.000058     -0.000130      0.002464
    -13.66556      1.71218    -13.73256         0.000716      0.000511      0.001171
     -9.76112      1.71218    -13.73256        -0.000361     -0.000882      0.000857
     -5.85667      1.71218    -13.73256         0.000315     -0.000816      0.000214
     -1.95222      1.71218    -13.73256        -0.000502      0.000768      0.001396
    -13.66556      1.42346     -6.58406         0.000649      0.003284     -0.002048
     -9.76112      1.42346     -6.58406        -0.002882      0.005485     -0.001336
     -5.85667      1.42346     -6.58406         0.001843      0.007810     -0.001182
     -1.95222      1.42346     -6.58406        -0.000671      0.005865     -0.001966
     -5.85667     -3.43961     -2.58753        -0.000187      0.000188     -0.002174
     -9.76112      3.43961     -2.58753         0.000202     -0.000143     -0.002487
     -5.85667      3.43961     -2.58753        -0.000512     -0.000240     -0.002573
     -9.76112     -3.43961     -2.58753        -0.000117      0.000067     -0.002076
     -5.85667      0.00000     -0.64897         0.000238      0.000261     -0.000309
     -1.95222      0.00000     -0.64897         0.000221     -0.000219      0.000034
    -13.66556      0.00000     -0.64897         0.000158     -0.000200      0.000067
     -9.76112      0.00000     -0.64897         0.000291      0.000262     -0.000419
     -7.80889     -3.43961    -14.68870        -0.000103     -0.000293     -0.002420
     -3.90445     -3.43961    -14.68870         0.000184      0.000042     -0.001793
     -7.80889      3.43961    -14.68870        -0.000102      0.000185     -0.001601
     -3.90445      3.43961    -14.68870        -0.000881     -0.000161     -0.001792
     -7.80889      0.00000    -12.75014         0.001127      0.001985     -0.004992
     -3.90445      0.00000    -12.75014         0.000408      0.000217      0.001133
      0.00000      0.00000    -12.75014         0.000335     -0.000915      0.001120
    -11.71334      0.00000    -12.75014        -0.001030      0.000208      0.000580
     -7.81732     -0.00742     -8.75295         0.052864      0.220027      0.093494
     -3.90445      0.00000     -8.73640        -0.007397      0.003041      0.006089
      0.00000      0.00000     -8.73640         0.000037     -0.008639      0.004048
    -11.71334      0.00000     -8.73640        -0.007551      0.003089      0.006203
     -5.85667     -3.43961    -11.05401         0.003518     -0.008920      0.005184
     -9.76112      3.43961    -11.05401         0.001079      0.005264      0.010520
     -5.85667      3.43961    -11.05401        -0.001804     -0.002122      0.011917
     -9.76112     -3.43961    -11.05401        -0.004254     -0.016358      0.003754
     -7.80889      0.00000     -4.28366         0.000590      0.003722     -0.012769
     -3.90445      0.00000     -4.28366        -0.000628      0.000405     -0.010163
      0.00000      0.00000     -4.28366         0.000124     -0.002273     -0.009230
    -11.71334      0.00000     -4.28366         0.000262      0.000416     -0.009597
     -5.85667     -3.43961     -6.60127         0.002077      0.005360      0.000122
     -9.76112      3.43961     -6.60127         0.004314     -0.009384     -0.005335
     -5.85667      3.43961     -6.60127        -0.004961     -0.017263     -0.006479
     -9.76112     -3.43961     -6.60127        -0.002743     -0.002566      0.001296
 -----------------------------------------------------------------------------------
    total drift:                               -0.000035     -0.000161     -0.001976
```

## Frequencies at the wave vectors that the supercell holds, in THz

(0.500, 0.000, 0.000): 1.33 1.33 1.51 1.51 1.51 1.51 1.80 1.80 1.95 1.95 2.15 2.15 2.23 2.23 2.39 2.39 2.56 2.56 2.62 2.62 2.72 2.72 2.95 2.95 2.97 2.97 3.43 3.43 3.69 3.69 3.71 3.71 4.31 4.31 4.48 4.48 5.33 5.33 6.07 6.07 6.13 6.13 6.24 6.24 6.69 6.69 6.98 6.98 7.36 7.36 7.60 7.60 14.11 14.11 14.24 14.24 14.66 14.66 14.91 14.91

(0.250, 0.500, 0.000): 1.35 1.35 1.40 1.40 1.53 1.53 1.71 1.71 1.80 1.80 1.92 1.92 2.03 2.03 2.20 2.20 2.34 2.34 2.60 2.60 2.75 2.75 2.94 2.94 3.13 3.13 3.33 3.33 3.48 3.48 3.92 3.92 4.21 4.21 4.93 4.93 5.50 5.50 5.58 5.58 6.39 6.39 6.58 6.58 6.69 6.69 6.75 6.75 6.93 6.93 7.50 7.50 14.12 14.12 14.80 14.80 15.22 15.22 15.78 15.78

Further known sources of error: the electrons' incomplete convergence.
